# Thermal conductivity of the lattice: Pd2SCl6, polymorph S4

The nominal charges in Pd2SCl6 are Pd +4, S -2 and Cl -1.

Thermal conductivity of the lattice of polymorph S4, from three-phonon and isotope scattering in the learned potential (phono3py, relaxation times, with the terms between branches)
| T (K) | Mean over directions (W/(m K)) | Share from coherence between branches |
| --- | --- | --- |
| 100 | 1.65 | 8% |
| 200 | 1.06 | 18% |
| 300 | 0.821 | 25% |
| 600 | 0.559 | 42% |
| 900 | 0.472 | 53% |

At 300 K, in W/(m K)
| Mean | Error bar | Along a | Along b | Along c | Mean with 30 nm grains |
| --- | --- | --- | --- | --- | --- |
| 0.82 | ±0.09 | 1.77 | 0.306 | 0.449 | 0.735 |

Sources of the error bar of S4, added in quadrature
| Source | Arithmetic | Change (W/(m K)) |
| --- | --- | --- |
| Mesh, carried on to an endless one | (0.821 − 0.795)/(∛(360/168) − 1) | 0.090 |
| Range of the constants | 0.770 − 0.795 | −0.025 |

Diffusivity κ/C and effusivity √(κC) of S4, from the mean conductivity and the harmonic heat capacity
| T (K) | κ (W/(m K)) | C (MJ/(m³ K)) | Diffusivity (mm²/s) | Effusivity (W √s/(m² K)) |
| --- | --- | --- | --- | --- |
| 100 | 1.65 | 0.952 | 1.73 | 1250 |
| 300 | 0.821 | 1.50 | 0.547 | 1110 |
| 600 | 0.559 | 1.62 | 0.345 | 950 |

The modes of S4 at 300 K, with medians weighted by the heat carried as particles
| Median frequency (THz) | Speed (km/s) | Lifetime (ps) | Mean free path (nm) |
| --- | --- | --- | --- |
| 2.7 | 1.51 | 2.5 | 4.0 |

Anharmonicity of S4
| T (K) | Width ÷ frequency, capped at 100%, mean by heat capacity | Heat capacity in overdamped modes | Anharmonic share of the rms force |
| --- | --- | --- | --- |
| 100 | 1.7% | 0.0% | 18% |
| 300 | 3.8% | 0.0% | 30% |
| 600 | 7.2% | 0.0% | 43% |

Limits and warnings
The bar is the mean's alone, and covers the mesh and the range of the third-order constants, but those constants weren't tested against DFT for S4. It doesn't cover the harmonic supercell's size, four-phonon scattering, the shift of frequencies with temperature or defects, which may matter more.
The formula for the coherence counts beating within one layer, chain or molecular unit as flow, even where no force joins that unit to the next. So it can overstate the conductivity across weak bonds, and with it the mean, which the bar doesn't cover.
In S4 43% of the rms force at 600 K isn't harmonic, so its values at that temperature and above are rough.
No separate long-range electric term is added to the phonons, so the splitting of longitudinal from transverse optical modes is missing at Γ and rough near it.
The values are for a perfect crystal, and assume that the phase survives at each temperature.

Wall time and hardware
The test of anharmonicity, the third-order constants and phono3py's three runs, in the learned potential, for S4 (18 atoms in the cell): 461 s on one H100 and 20 CPU cores, both shared with up to five other calculations.




Further known sources of error: the mesh of k-points or wave vectors.